# A set of vacancies for F2-2: Zn3Ga8Co

Its self-consistent runs, the preliminary ones and those for corrections included. Energies and band edges depend on the cutoff and k-points, and different programs and functionals share no zero
| Program | Functional | Cutoff (eV) | Cell | Å³/atom | k-points | Energy (eV) | Pressure (GPa) | Largest force (eV/Å) |
| --- | --- | --- | --- | --- | --- | --- | --- | --- |
| Our DFT code | r2scan+rvv10 | 500 | Co2Zn6Ga16 | 16.311 | 18 | −90835.37858 | −0.127 | 0.0658 |
| Our DFT code | r2scan+rvv10 | 500 | Co2Zn6Ga16 | 16.287 | 56 | −90835.39128 | −0.002 | 0.0023 |
| Our DFT code | r2scan+rvv10 | 500 | Co2Zn6Ga16 | 16.287 | 127 | −90835.39711 | 0.003 | 0.0376 |
| Our DFT code | r2scan+rvv10 | 500 | Co5Zn18Ga48 | 16.516 | 10 | −267373.76646 | −0.326 | 0.0128 |
| Our DFT code | r2scan+rvv10 (spin) | 500 | Co5Zn18Ga48 | 16.516 | 10 | −267373.76646 | −0.326 | 0.0128 |
| Our DFT code | r2scan+rvv10 | 500 | Co2Zn6Ga16 | 16.287 | 211 | −90835.40098 | 0.017 | 0.0322 |
| Our DFT code | r2scan+rvv10 | 500 | Co2Zn6Ga16 | 16.287 | 62 | −90835.38251 |  |  |
| Our DFT code | r2scan+rvv10 | 500 | Co2Zn6Ga16 | 16.287 | 28 | −90835.41874 | −0.008 | 0.0345 |
| Our DFT code | r2scan+rvv10 | 500 | Co5Zn18Ga48 | 16.516 | 71 | −267373.73246 | −0.291 | 0.0498 |
| Our DFT code | r2scan+rvv10 | 500 | Co6Zn18Ga48 | 16.287 | 10 | −272506.26295 | −0.018 | 0.0061 |
| Our DFT code | r2scan+rvv10 | 500 | Co6Zn18Ga48 | 16.287 | 71 | −272506.20176 | 0.007 | 0.0398 |
| Our DFT code | r2scan+rvv10 | 500 | Co6Zn17Ga48 | 16.516 | 10 | −269181.46633 | −0.815 | 0.0194 |
| Our DFT code | r2scan+rvv10 (spin) | 500 | Co6Zn17Ga48 | 16.516 | 10 | −269181.46633 | −0.815 | 0.0194 |
| Our DFT code | r2scan+rvv10 | 500 | Co6Zn17Ga48 | 16.516 | 10 | −269181.46675 | −0.813 | 0.0064 |
| Our DFT code | r2scan+rvv10 (spin) | 500 | Co6Zn17Ga48 | 16.516 | 10 | −269181.46675 | −0.813 | 0.0064 |
| Our DFT code | r2scan+rvv10 | 500 | Co6Zn17Ga48 | 16.516 | 10 | −269181.36310 | −0.815 | 0.0091 |
| Our DFT code | r2scan+rvv10 (spin) | 500 | Co6Zn17Ga48 | 16.516 | 10 | −269181.36310 | −0.815 | 0.0091 |
| Our DFT code | r2scan+rvv10 | 500 | Co6Zn17Ga48 | 16.516 | 71 | −269181.44754 | −0.797 | 0.0492 |
| Our DFT code | r2scan+rvv10 | 500 | Co6Zn17Ga48 | 16.516 | 71 | −269181.33111 | −0.800 | 0.0440 |
| Our DFT code | r2scan+rvv10 | 500 | Co6Zn18Ga48 | 16.287 | 10 | −272506.26284 | −0.015 | 0.0105 |
| Our DFT code | r2scan+rvv10 | 500 | Co6Zn18Ga48 | 16.287 | 71 | −272506.20104 | 0.010 | 0.0408 |
| Our DFT code | r2scan+rvv10 | 500 | Co6Zn18Ga47 | 16.516 | 10 | −268716.72315 | −1.002 | 0.0096 |
| Our DFT code | r2scan+rvv10 (spin) | 500 | Co6Zn18Ga47 | 16.516 | 10 | −268716.72315 | −1.002 | 0.0096 |
| Our DFT code | r2scan+rvv10 | 500 | Co6Zn18Ga47 | 16.516 | 10 | −268716.72311 | −1.001 | 0.0065 |
| Our DFT code | r2scan+rvv10 (spin) | 500 | Co6Zn18Ga47 | 16.516 | 10 | −268716.72311 | −1.001 | 0.0065 |
| Our DFT code | r2scan+rvv10 | 500 | Co6Zn18Ga47 | 16.516 | 10 | −268716.85219 | −1.028 | 0.0126 |
| Our DFT code | r2scan+rvv10 (spin) | 500 | Co6Zn18Ga47 | 16.516 | 10 | −268716.85219 | −1.028 | 0.0126 |
| Our DFT code | r2scan+rvv10 | 500 | Co6Zn18Ga47 | 16.516 | 71 | −268716.82480 | −1.022 | 0.0456 |
| Our DFT code | r2scan+rvv10 | 500 | Co6Zn18Ga47 | 16.516 | 71 | −268716.71062 | −1.007 | 0.0426 |
